# The filling of voids for S24: Zn4HI7

Its self-consistent runs, the preliminary ones and those for corrections included. Energies and band edges depend on the cutoff and k-points, and different programs and functionals share no zero
| Program | Functional | Cutoff (eV) | Cell | Å³/atom | k-points | Energy (eV) | Pressure (GPa) | Largest force (eV/Å) |
| --- | --- | --- | --- | --- | --- | --- | --- | --- |
| VASP | r2scan+rvv10 (spin) | 500 | Zn8H6I14 | 32.736 | 4 | −442.33768 |  | 0.1132 |
| VASP | r2scan+rvv10 | 600 | Zn8H6I14 | 32.581 | 4 | −442.37892 | 0.029 | 0.0064 |
| VASP | r2scan+rvv10 | 600 | Zn8H6I14 | 31.504 | 10 | −442.35085 | 0.031 | 0.0053 |
| VASP | r2scan+rvv10 (spin) | 500 | H2 | 11.780 | 30 | −6.81535 |  | 0.0908 |
| VASP | r2scan+rvv10 | 600 | H2 | 12.342 | 18 | −6.82594 | −0.005 | 0.0026 |
| VASP | r2scan+rvv10 | 600 | H2 | 92.853 | 18 | −6.81724 | 0.263 | 0.1970 |
| VASP | r2scan+rvv10 | 600 | H2 | 10.020 | 6 | −6.82759 | 0.105 | 0.0569 |
| VASP | r2scan+rvv10 | 600 | H2 | 62.353 | 22 | −6.81759 | 0.245 | 0.1368 |
| VASP | r2scan+rvv10 | 600 | H2 | 10.009 | 6 | −6.82735 | −0.020 | 0.0060 |
| VASP | r2scan+rvv10 (spin) | 500 | Zn16I32 | 40.875 | 3 | −946.56998 |  | 0.0246 |
| VASP | r2scan+rvv10 | 600 | Zn16I32 | 37.110 | 3 | −947.02758 | 0.010 | 0.0021 |
| VASP | r2scan+rvv10 | 600 | Zn16I32 | 37.110 | 5 | −947.13273 | −0.063 | 0.0105 |
| VASP | r2scan+rvv10 (spin) | 500 | H4 | 13.946 | 24 | −13.63070 |  | 0.0919 |
| VASP | r2scan+rvv10 | 600 | H4 | 11.518 | 16 | −13.65658 | 0.007 | 0.0061 |
| VASP | r2scan+rvv10 | 600 | H4 | 12.527 | 18 | −13.65718 | −0.003 | 0.0024 |
| VASP | r2scan+rvv10 | 600 | H4 | 12.527 | 80 | −13.65719 | −0.222 | 0.0023 |
| VASP | r2scan+rvv10 | 600 | Zn8H6I14 | 31.504 | 7 | −442.34748 | 0.033 | 0.0061 |
